# Self-consistent phonons for S2: RbXeF3

Its self-consistent runs, the preliminary ones and those for corrections included. Energies and band edges depend on the cutoff and k-points, and different programs and functionals share no zero. A gap that is reported also takes in k-points off these meshes
| Program | Functional | Cutoff (eV) | Cell | Å³/atom | k-points | Energy (eV) | Band edges on its mesh (eV) | Pressure (GPa) | Largest force (eV/Å) |
| --- | --- | --- | --- | --- | --- | --- | --- | --- | --- |
| Our DFT code | r2scan+rvv10 | 500 | Rb4Xe4F12 | 20.596 | 12 | −44460.21291 | 2.6514 4.4691 | −0.226 | 0.0753 |
| Our DFT code | r2scan+rvv10 | 500 | Rb4Xe4F12 | 20.529 | 12 | −44460.21457 | 2.6886 4.5331 | −0.001 | 0.0013 |
| Our DFT code | r2scan+rvv10 | 500 | Rb4Xe4F12 | 20.529 | 27 | −44460.21471 | 2.6886 4.5272 | −0.002 | 0.0013 |
| Our DFT code | r2scan+rvv10 | 500 | Rb4Xe4F12 | 20.529 | 8 | −44460.21474 | 2.6558 4.5384 | −0.002 | 0.0013 |
| Our DFT code | r2scan+rvv10 | 500 | Rb8Xe8F24 | 21.411 | 4 | −88918.54795 | 2.6059 3.6119 | −0.834 | 1.5667 |
| Our DFT code | r2scan+rvv10 | 500 | Rb8Xe8F24 | 21.411 | 4 | −88918.99236 | 2.2990 4.0525 | 0.028 | 1.9812 |
| Our DFT code | r2scan+rvv10 | 500 | Rb8Xe8F24 | 21.411 | 4 | −88918.46409 | 2.5636 3.6420 | 0.436 | 2.5622 |
| Our DFT code | r2scan+rvv10 | 500 | Rb8Xe8F24 | 21.411 | 4 | −88918.99702 | 2.4849 3.9585 | −0.650 | 1.4340 |
| Our DFT code | r2scan+rvv10 | 500 | Rb8Xe8F24 | 21.411 | 4 | −88918.98923 | 2.1809 3.8395 | −0.757 | 1.8514 |
| Our DFT code | r2scan+rvv10 | 500 | Rb8Xe8F24 | 21.411 | 4 | −88918.74326 | 2.2435 4.1481 | −0.288 | 1.6060 |
| Our DFT code | r2scan+rvv10 | 500 | Rb8Xe8F24 | 21.411 | 4 | −88918.77605 | 2.4960 4.2361 | 0.361 | 3.7782 |
| Our DFT code | r2scan+rvv10 | 500 | Rb8Xe8F24 | 21.411 | 4 | −88918.87841 | 2.2497 4.0812 | 0.225 | 2.1891 |
| Our DFT code | r2scan+rvv10 | 500 | Rb8Xe8F24 | 21.411 | 4 | −88918.57385 | 2.4660 3.7781 | −0.582 | 1.5695 |
| Our DFT code | r2scan+rvv10 | 500 | Rb8Xe8F24 | 21.411 | 4 | −88919.03778 | 2.4444 3.9577 | −0.539 | 1.7944 |
| Our DFT code | r2scan+rvv10 | 500 | Rb8Xe8F24 | 21.411 | 4 | −88918.85491 | 2.5974 3.8576 | −0.260 | 1.4157 |
| Our DFT code | r2scan+rvv10 | 500 | Rb8Xe8F24 | 21.411 | 4 | −88919.27581 | 2.4853 4.1054 | −0.118 | 1.8748 |
| Our DFT code | r2scan+rvv10 | 500 | Rb8Xe8F24 | 21.411 | 4 | −88919.03715 | 2.4192 4.0786 | 0.020 | 1.6218 |
| Our DFT code | r2scan+rvv10 | 500 | Rb8Xe8F24 | 21.411 | 4 | −88918.65385 | 2.4184 3.7474 | −0.555 | 2.1613 |
